# Powder patterns and thermal motion: Sn2B2OF8, polymorph S1

DFT here is VASP in r²SCAN+rVV10.

The nominal charges in Sn2B2OF8 are Sn +2, B +3, O -2 and F -1.

Conventional cell of polymorph S1 at 300 K, from DFT's static cell and the learned potential's expansion by zero-point and thermal motion together
| Space group | a (Å) | b | c | α (°) | β | γ |
| --- | --- | --- | --- | --- | --- | --- |
| P1 | 4.662 | 6.601 | 6.754 | 113.6 | 110.5 | 95.9 |

Its highest X-ray peaks from 2θ = 3.1° to 70°, simulated for a wavelength of 1.5406 Å and lines 0.12° wide, each given by the reflection that adds the most at its top, and how far the learned potential's own cell would shift that
| h k l | d (Å) | 2θ (°) | Peak's height (highest = 100) | Shift in 2θ (°) |
| --- | --- | --- | --- | --- |
| 0 1 −1 | 5.520 | 16.04 | 100 | −0.01 |
| 1 0 0 | 4.191 | 21.18 | 69 | −0.40 |
| −1 1 1 | 3.377 | 26.37 | 86 | −1.01 |
| 1 −1 1 | 3.114 | 28.64 | 45 | −0.54 |
| 0 0 2 | 2.796 | 31.99 | 50 | −0.42 |
| 0 3 −2 | 2.122 | 42.57 | 48 | −0.07 |

Mean square displacements in S1 at 300 K, in the learned potential (Å²)
| B | O | F | Sn |
| --- | --- | --- | --- |
| 0.0181 | 0.0200 | 0.0265 | 0.0191 |

Limits and warnings
Texture, absorption, anomalous scattering and diffuse scattering are left out.
Neutrons are strongly absorbed by natural B, and that absorption is left out.
With the force constants interpolated between the supercell's own wave vectors, S1 has imaginary modes down to 0.30i THz, which are left out of any sum that meets them. At q = (−1/15, 1/15, 1/15) in the conventional cell's reciprocal axes, interpolation gives 0.30i THz, and a supercell that holds that wave vector gives 0.27 THz. So that mode is an artefact of the interpolation.
In S1 44% of the rms force at 600 K isn't harmonic, so its values at that temperature and above are rough.
No separate long-range electric term is added to the phonons, so the splitting of longitudinal from transverse optical modes is missing at Γ and rough near it.
